# Inelastic neutron scattering: Cs3K4Hg9Au2Cl27, polymorph S5

The nominal charges in Cs3K4Hg9Au2Cl27 are Cs +1, K +1, Hg +2, Au +1 and Cl -1.

Inelastic neutron scattering of polymorph S5: peaks of a powder's coherent one-phonon spectrum at 20 K, from the learned potential's phonons, averaged over Q from 2 to 10 1/Å
A peak is a bin, 0.61 meV wide, that stands over three combined standard errors above the dip between it and any higher one. The search starts after the first bin that lies wholly above 0.1 THz, and at most the ten highest are listed.
| Energy (meV) | THz | S (fm² per meV and atom) | Standard error of S over ten batches of directions |
| --- | --- | --- | --- |
| 2.1 | 0.52 | 1.4828 | ±0.0218 |
| 8.3 | 2.00 | 0.5065 | ±0.0070 |
| 10.7 | 2.59 | 0.5137 | ±0.0055 |
| 12.6 | 3.04 | 0.4381 | ±0.0062 |
| 16.2 | 3.93 | 0.3535 | ±0.0034 |
| 21.8 | 5.26 | 0.1435 | ±0.0028 |
| 36.5 | 8.82 | 0.0909 | ±0.0033 |
| 38.3 | 9.27 | 0.1021 | ±0.0027 |
| 40.2 | 9.71 | 0.1184 | ±0.0023 |
| 43.2 | 10.45 | 0.0771 | ±0.0022 |

Limits and warnings
The bars cover the sampling alone. Incoherent scattering, absorption, scattering by several phonons and the modes' widths are left out, as is which Q and E an instrument can reach.
In S5 48% of the rms force at 300 K isn't harmonic, so its values at that temperature and above are rough.
No separate long-range electric term is added to the phonons, so the splitting of longitudinal from transverse optical modes is missing at Γ and rough near it.
Neutrons are strongly absorbed by natural Hg, and that absorption is left out.

Wall time and hardware
The phonons, the pair distributions and the neutron spectra together, in the learned potential, for S5 (45 atoms in the cell): 21 s on one H100 and 20 CPU cores, both shared with up to five other calculations.
